# The RPA on the volume for F1-1: BaSrHgPbO4

Its other runs
| Program | Run | Functional | Cutoff or basis | k-mesh | Å³/atom | Energy (eV) | With exact exchange (eV) | RPA correlation (eV) |
| --- | --- | --- | --- | --- | --- | --- | --- | --- |
| VASP | RPA | pbe orbitals | 540 eV | 12×6×12 | 19.245 | −47.37254 |  |  |
| VASP | RPA | pbe orbitals | 540 eV | 3×1×2 | 19.245 | −47.20145 |  |  |
| VASP | RPA | pbe orbitals | 540 eV | 3×2×3 | 19.245 | −47.36947 |  |  |
| VASP | RPA | pbe orbitals | 540 eV | 2×4×4 | 19.245 | −47.37532 |  |  |
| VASP | RPA | pbe orbitals | 540 eV | 12×6×12 | 17.413 | −46.91052 |  |  |
| VASP | RPA | pbe orbitals | 540 eV | 12×6×12 | 20.231 | −47.45201 |  |  |
| VASP | RPA | pbe orbitals | 540 eV | 3×1×2 | 17.413 | −46.85586 | −93.18524 | −119.70502 |
| VASP | RPA | pbe orbitals | 600 eV | 3×1×2 | 17.413 | −46.96603 | −91.18621 |  |
| VASP | RPA | pbe orbitals | 600 eV | 3×1×2 | 17.413 | −46.93570 | −91.40878 |  |
| VASP | RPA | pbe orbitals | 400 eV | 3×1×2 | 17.413 | −46.31631 | −92.94245 | −105.87171 |
| VASP | RPA | pbe orbitals | 400 eV | 3×2×3 | 17.413 | −46.36556 | −91.68363 | −106.33440 |
| VASP | RPA | pbe orbitals | 400 eV | 2×4×4 | 17.413 | −46.35828 | −91.38980 | −106.45462 |
| VASP | RPA | pbe orbitals | 540 eV | 3×2×3 | 17.413 | −46.90661 |  |  |
| VASP | RPA | pbe orbitals | 540 eV | 2×4×4 | 17.413 | −46.91616 |  |  |
| VASP | RPA | pbe orbitals | 540 eV | 3×1×2 | 20.231 | −47.26890 | −93.86738 | −118.93550 |
| VASP | RPA | pbe orbitals | 600 eV | 3×1×2 | 20.231 | −47.47171 | −92.36323 |  |
| VASP | RPA | pbe orbitals | 600 eV | 3×1×2 | 20.231 | −47.44124 | −92.55011 |  |
| VASP | RPA | pbe orbitals | 400 eV | 3×1×2 | 20.231 | −46.69630 | −93.59957 | −105.11153 |
| VASP | RPA | pbe orbitals | 400 eV | 3×2×3 | 20.231 | −46.89894 | −92.67913 | −105.55333 |
| VASP | RPA | pbe orbitals | 400 eV | 2×4×4 | 20.231 | −46.91422 | −92.44900 | −105.65262 |
| VASP | RPA | pbe orbitals | 540 eV | 3×2×3 | 20.231 | −47.44736 |  |  |
| VASP | RPA | pbe orbitals | 540 eV | 2×4×4 | 20.231 | −47.45439 |  |  |
